# A search for the whole electrode reaction for S1: Ba2AuF7

Its self-consistent runs, the preliminary ones and those for corrections included. Energies and band edges depend on the cutoff and k-points, and different programs and functionals share no zero
| Program | Functional | Cutoff (eV) | Cell | Å³/atom | k-points | Energy (eV) | Pressure (GPa) | Largest force (eV/Å) |
| --- | --- | --- | --- | --- | --- | --- | --- | --- |
| VASP | r2scan+rvv10 (spin) | 500 | Ba1F2 | 19.762 | 10 | −45.63153 |  | 0.0000 |
| VASP | r2scan+rvv10 | 600 | Ba1F2 | 19.520 | 8 | −45.62520 | 0.014 | 0.0000 |
| VASP | r2scan+rvv10 | 600 | Ba1F2 | 19.520 | 20 | −45.62528 | −0.003 | 0.0000 |
| VASP | r2scan+rvv10 (spin) | 500 | Ba2Au4F16 | 16.713 | 6 | −343.55286 |  | 0.1483 |
| VASP | r2scan+rvv10 | 600 | Ba2Au4F16 | 15.686 | 6 | −343.65658 | 0.003 | 0.0116 |
| VASP | r2scan+rvv10 | 600 | Ba2Au4F16 | 15.686 | 14 | −343.65633 | −0.092 | 0.0125 |
| VASP | r2scan+rvv10 (spin) | 500 | Li1F1 | 8.176 | 20 | −13.27824 |  | 0.0000 |
| VASP | r2scan+rvv10 | 600 | Li1F1 | 7.865 | 16 | −13.28396 | 0.098 | 0.0000 |
| VASP | r2scan+rvv10 | 600 | Li1F1 | 7.865 | 56 | −13.28395 | −0.220 | 0.0000 |
| VASP | r2scan+rvv10 (spin) | 500 | Au4Li4Ba4 | 28.018 | 8 | −329.64727 |  | 0.1259 |
| VASP | r2scan+rvv10 | 600 | Au4Li4Ba4 | 27.908 | 12 | −329.81419 | 0.023 | 0.0133 |
| VASP | r2scan+rvv10 (spin) | 500 | Au4Li4Ba4 | 27.908 | 22 | −329.74565 |  | 0.0300 |
| VASP | r2scan+rvv10 | 500 | Au4Li4Ba4 | 27.908 | 22 | −329.74565 |  | 0.0416 |
| VASP | r2scan+rvv10 | 600 | Au4Li4Ba4 | 27.908 | 36 | −329.78635 | 0.024 | 0.0321 |
| VASP | r2scan+rvv10 (spin) | 500 | Ba1Li1F3 | 12.611 | 10 | −59.09642 |  | 0.0000 |
| VASP | r2scan+rvv10 | 600 | Ba1Li1F3 | 12.436 | 8 | −59.09704 | −0.006 | 0.0000 |
| VASP | r2scan+rvv10 | 600 | Ba1Li1F3 | 12.436 | 28 | −59.09820 | −0.016 | 0.0000 |
| VASP | r2scan+rvv10 (spin) | 500 | Ba4Au4 | 33.194 | 10 | −313.21363 |  | 0.0880 |
| VASP | r2scan+rvv10 | 600 | Ba4Au4 | 32.493 | 12 | −313.29148 | 0.016 | 0.0023 |
| VASP | r2scan+rvv10 (spin) | 500 | Ba4Au4 | 32.493 | 24 | −313.20429 |  | 0.0402 |
| VASP | r2scan+rvv10 | 500 | Ba4Au4 | 32.493 | 24 | −313.20429 |  | 0.0385 |
| VASP | r2scan+rvv10 | 600 | Ba4Au4 | 32.493 | 42 | −313.24723 | 0.126 | 0.0358 |
